# Charges and bonding: SiMo3H22, polymorph S8

Calculated with VASP (r²SCAN+rVV10 and r²SCAN).

The nominal charges in SiMo3H22 are Si +4, Mo +6 and H -1.

Charges and bonding of SiMo3H22 in polymorph S8
Structure: S8 (P1), 52 atoms
Method: Bader basins of the density in r²SCAN with rVV10, by critic2

Bader charges (e) and basin volumes (Å³), as each element's mean (± is the change with lighter settings, and at least 0.01)
Si: +0.99 ± 0.01, nominal charge +4, volume 13.5, sites from +0.98 to +1.00
Mo: +0.52 ± 0.01, nominal charge +6, volume 14.1, sites from +0.37 to +0.71
H: -0.12 ± 0.01, nominal charge -1, volume 11.1, sites from -0.62 to +0.02
Nominal charges are assumed with the formula, for every polymorph alike, and need not be this structure's oxidation states

Hirshfeld charges (e), as each element's mean
Si +0.02, Mo +0.15, H -0.02

Least density on the line between neighbours (e/Å³), as a mean, with their mean distance and the ELF there
H–H: 1.85 at 0.74 Å, ELF 1.00
Si–H: 0.73 at 1.56 Å, ELF 0.93
Si–Mo: 0.48 at 2.48 Å, ELF 0.51
Mo–H: 0.41 at 2.02 Å, ELF 0.25
Mo–Mo: 0.33 at 2.86 Å, ELF 0.34
Only the outer shell of Si counts in this ELF, which raises it beside that element even where a bond is ionic. A high value there doesn't show covalent bonding.

Range of the smooth density's electrostatic energy at the nuclei, among each element's sites (eV; not core levels: no exchange, correlation or one-centre terms)
Si 0.03, Mo 0.47, H 1.60

Wall time and hardware
Rough PBE steps, only to start the orbitals (for the charges), in VASP at 600 eV, 52 atoms of S8 (P1), 39 k-points, 116 bands: 518 s on 16 CPU cores (Intel(R) Xeon(R) Processor)
r²SCAN+rVV10, self-consistent (for the charges), in VASP at 600 eV, 52 atoms of S8 (P1), 39 k-points, 116 bands: 1667 s on 16 CPU cores (Intel(R) Xeon(R) Processor)
r²SCAN+rVV10, ELF of converged orbitals (for the charges), in VASP at 600 eV, 52 atoms of S8 (P1), 39 k-points, 116 bands: 16 s on 16 CPU cores (Intel(R) Xeon(R) Processor)
Rough PBE steps, only to start the orbitals (for the charges' error bars), in VASP at 500 eV, 52 atoms of S8 (P1), 21 k-points, 115 bands: 360 s on 16 CPU cores (AMD EPYC)
r²SCAN, self-consistent (for the charges' error bars), in VASP at 500 eV, 52 atoms of S8 (P1), 21 k-points, 115 bands: 818 s on 16 CPU cores (AMD EPYC)
Bader basins in critic2, 52 atoms of S8 (P1), grid 48×80×600: 6.6 s with 16 CPU threads (Intel(R) Xeon(R) Processor)
Hirshfeld charges in critic2, 52 atoms of S8 (P1), grid 48×80×600: 15.1 s with 16 CPU threads (Intel(R) Xeon(R) Processor)
